# Thermal expansion and heat capacity: SrMnAg2I8, polymorph F3

The nominal charges in SrMnAg2I8 are Sr +2, Mn +4, Ag +1 and I -1.

Thermal expansion and heat capacity of polymorph F3, from harmonic phonons in the learned potential
Polymorph F3's values are those of ordering F3-1 (P1, 48 atoms) alone. It stands for 100% of the weight at 300 K, which is its own and that of any other orderings that weren't calculated and are assigned to it. It is periodic, so disorder among the sites isn't included.
| At 300 K | Value | Error bar | The bar covers |
| --- | --- | --- | --- |
| Volume expansion, first order (10⁻⁶/K) | 76.1 | ±5.4 | supercell, mesh and strain; the overall force ratio to DFT |
| Grüneisen parameter, αBV/Cv | 1.08 | ±0.04 | supercell, mesh and strain; the overall force ratio to DFT |
| Cp (J/(K mol of atoms)) | 25.31 | ±0.19 | supercell, mesh and strain; the expansion's bar |
| Vibrational entropy (J/(K mol of atoms)) | 52.74 | ±0.57 | supercell, mesh and strain; the overall force ratio to DFT |
| Static bulk modulus (GPa) | 16.4 | ±0.5 | supercell, mesh and strain; the overall force ratio to DFT |
| Cp (J/(g K)) | 0.221 | ±0.002 | supercell, mesh and strain; the expansion's bar |
| Debye temperature of the hot limit, from the mean square frequency (K) | 168 | not calculated | nothing |

Linear expansion of F3 at 300 K, to first order (10⁻⁶/K)
| Run | Along a | Along b | Along c | Least principal value | Middle | Greatest |
| --- | --- | --- | --- | --- | --- | --- |
| Main | 12.6 | 44.6 | 26.1 | 2.9 | 20.0 | 53.2 |
| Repeated with other settings | 11.9 | 45.7 | 23.2 | 3.3 | 16.1 | 53.7 |

Against temperature
| T (K) | Volume expansion, first order (10⁻⁶/K) | Volume expansion, quasi-harmonic over volume (10⁻⁶/K) | Cp, first order (J/(g K)) | Bulk modulus, quasi-harmonic over volume (GPa) |
| --- | --- | --- | --- | --- |
| 100 | 69.4 | none | 0.193 | none |
| 200 | 75.0 | none | 0.215 | none |
| 300 | 76.1 | none | 0.221 | none |
| 400 | 76.5 | none | 0.225 | none |

Sources of the error bar on the first-order volume expansion of F3, added in quadrature
| Source | Arithmetic | Change (10⁻⁶/K) |
| --- | --- | --- |
| supercell, mesh and strain | 73.13 − 76.14 | −3.01 |
| the overall force ratio to DFT | 76.14 × (0.97²/1.00 − 1) | −4.50 |

Limits and warnings
No bar covers anharmonicity beyond the quasi-harmonic level or the functional's error. The test against DFT enters only as overall ratios of the forces in a fixed cell, and strains nothing, so the potential's error can be far over these bars, most of all in the bulk modulus.
For F3 the route over volume gave too little to compare with, so the expansion's bar lacks the two theories' difference, which may be its largest part.
The potential has no spins, so magnetic order, its heat capacity and its coupling to the lattice are left out.
In F3 45% of the rms force at 300 K isn't harmonic, so its values at that temperature and above are rough.
No separate long-range electric term is added to the phonons, so the splitting of longitudinal from transverse optical modes is missing at Γ and rough near it.
Values above room temperature assume that the phase survives.

Wall time and hardware
The relaxation and the phonons at rest, under strain and at each volume, with their tests, in the learned potential, for F3 (48 atoms in the cell): 14 s on one H100 and 20 CPU cores, both shared with up to five other calculations.
